# Carrier masses: Ga3CoCl6, polymorph S8

The nominal charges in Ga3CoCl6 are Ga +1, Co +3 and Cl -1.

Band edges (VASP, r²SCAN+U without spin–orbit coupling; interpolated by BoltzTraP2)
| State | Share that it stands for at 300 K | k-points | Valence top (eV) | Conduction bottom (eV) | Gap (eV) | Fit's miss at held-out points (meV) |
| --- | --- | --- | --- | --- | --- | --- |
| S8 | 1.00 | 76 | 1.825 | 4.297 | 2.472 | 0.8 |

Spins
U − J is 2.4 eV on Co d, as fixed by matching HSE06's moment in this compound. The moments were started parallel, which needn't be the lowest order, and the cell ended with 6.0 μB. That state is kept at every temperature. That parts the two spins' edges by 6 meV for holes and 223 meV for electrons. Once heat disorders the moments both spins would count alike, which can double a band's effective density of states and add up to (k/e) ln 2 to the size of its Seebeck coefficient.

Effective masses at 300 K and a net doping of 10¹⁷ per cm³, in mₑ (BoltzTraP2; the conductivity mass is the harmonic mean of three perpendicular axes; k and [u v w], a lattice direction within 8°, refer to the cell that was run, which may be oblique and unlike the conventional one, and directions in round brackets are Cartesian in its frame; ± is the largest change with a tenth of the k-points left out)
| State | Carriers | Edge at k | Valleys there, with spin | Band's width (eV) | Conductivity mass | Lightest | Heaviest | Density-of-states mass |
| --- | --- | --- | --- | --- | --- | --- | --- | --- |
| S8 | holes | (0, 0, 0) | 2 | 0.13 | 8.86 ± 0.04 | 4.7 along [0 1 1] | over 30 along (0.89, −0.37, 0.27) | 5.3 |
| S8 | electrons | (0.5, 0.5, 0.5) | 1 | 0.03 | over 30 | 27 along [−1 1 0] | over 30 along (0.36, 0.12, 0.93) | flat |

The undoped crystal, with the gap for atoms at rest as these bands have it
| State | T (K) | Gap (eV) | N_c (per cm³) | N_v (per cm³) | Carriers of each kind (per cm³) |
| --- | --- | --- | --- | --- | --- |
| S8 | 300 | 2.47 | 6.9×10²⁰ | 3.1×10²⁰ | 0.79 |
| S8 | 600 | 2.47 | 1.2×10²¹ | 7.3×10²⁰ | 3.8×10¹⁰ |
| S8 | 900 | 2.47 | 1.5×10²¹ | 1.1×10²¹ | 1.5×10¹⁴ |

No mobility from the Boltzmann equation
For holes and electrons: Moments that heat has disordered would scatter the carriers and change their bands, which this calculation leaves out.

The open shells' filling is the one in which this run settled, from one start. If another filling lies lower, the gap could differ, and the masses by far more than their error bars.

Wall time and hardware
VASP, r²SCAN+U, the density and the bands at 76 k-points, with their fit; 40 atoms; 6595 s on 60 CPUs (Intel Xeon)
BoltzTraP2, four fits of the bands with their transport sums; 40 atoms; 18 s on 4 CPUs (AMD EPYC)
BoltzTraP2, one fit with the sums for the Hall factor; 40 atoms; 23 s on 16 CPUs (AMD EPYC)
